# Searches of neighbouring compositions: NiH2BrN

DFT here is VASP in r²SCAN+rVV10. “The potential” is a learned interatomic potential.

NiH12Br2N4, as DFT relaxed it:
C2/m; a 10.925, b 7.381, c 4.838, α 90.0, β 109.9, γ 90.0
Ni 2c 0.000 0.000 0.500
H 8j 0.141 0.148 0.243
H 8j 0.979 0.716 0.755
H 8j 0.144 0.745 0.545
Br 4i 0.815 0.500 0.067
N 8j 0.085 0.187 0.364
Ni has 4 N at 1.90 Å; H has 1 N at 1.02–1.03 Å.

The relaxation of NiH12Br2N4 on the coarser k-mesh, printed by the script:
step   energy/eV  volume/Å³  force/(eV/Å)  pressure/GPa  cycles
   1  -124.89543    186.411        0.3571        -0.346       8
   2  -124.89706    182.704         0.359         0.053      10
   3  -124.90881    183.276        0.0377        -0.142       9
   4   -124.9083    183.674        0.0799        -0.201       9
   5   -124.9109    183.401        0.0228        -0.196      10
   6   -124.9112    183.376        0.0128        -0.173      10

VASP's OSZICAR for NiH12Br2N4, on the final 5×4×4 k-mesh:
       N       E                     dE             d eps       ncg     rms          rms(c)
DAV:   1    -0.124912181091E+03   -0.12491E+03   -0.13334E+00  4736   0.158E+01    0.883E-01
DAV:   2    -0.124912008412E+03    0.17268E-03   -0.47958E-02  5112   0.371E+00    0.535E-01
DAV:   3    -0.124912260224E+03   -0.25181E-03   -0.12406E-02  5024   0.550E+00    0.417E-01
DAV:   4    -0.124911398031E+03    0.86219E-03   -0.74436E-03  4888   0.296E+00    0.919E-02
DAV:   5    -0.124911347329E+03    0.50702E-04   -0.35330E-04  4816   0.147E-01    0.451E-02
DAV:   6    -0.124911327938E+03    0.19391E-04   -0.91184E-05  4472   0.695E-02    0.671E-03
DAV:   7    -0.124911332481E+03   -0.45427E-05   -0.28208E-06  2720   0.261E-02
   1 F= -.12491133E+03 E0= -.12491133E+03  d E =-.498866E-33

NiH4Br3N, as DFT relaxed it:
P63; a 7.264, b 7.264, c 6.208, α 90.0, β 90.0, γ 120.0
Ni 2a 0.000 0.000 0.519
H 2b 0.667 0.333 0.566
H 6c 0.801 0.331 0.783
Br 6c 0.681 0.812 0.770
N 2b 0.667 0.333 0.731
Ni has 6 Br at 2.54–2.55 Å; H has 1 N at 1.03 Å.

The relaxation of NiH4Br3N on the coarser k-mesh, printed by the script:
step   energy/eV  volume/Å³  force/(eV/Å)  pressure/GPa  cycles
   1  -159.48664    282.259         0.167         0.242      21
   2  -159.47917    276.648        0.1744         0.501      16
   3  -159.48993    282.735        0.0065        -0.182      13
   4  -159.48979    280.981        0.0241        -0.044      11
   5  -159.48965    281.645        0.0039         -0.01      12
   6  -159.48996    282.745        0.0181        -0.017      10
   7  -159.48926    283.719        0.0116         -0.06      11

VASP's OSZICAR for NiH4Br3N, on the final 4×4×4 k-mesh:
       N       E                     dE             d eps       ncg     rms          rms(c)
DAV:   1     0.945731264636E+03    0.94573E+03   -0.51391E+04  6872   0.231E+03
DAV:   2    -0.515483041983E+02   -0.99728E+03   -0.93068E+03  6616   0.829E+02
DAV:   3    -0.183874012991E+03   -0.13233E+03   -0.13022E+03  6712   0.293E+02
DAV:   4    -0.193126943769E+03   -0.92529E+01   -0.90752E+01  6904   0.780E+01
DAV:   5    -0.193465054141E+03   -0.33811E+00   -0.33332E+00  6704   0.127E+01
DAV:   6    -0.193493229921E+03   -0.28176E-01   -0.27918E-01  6744   0.462E+00    0.362E+01
DAV:   7    -0.160392546662E+03    0.33101E+02   -0.14340E+02  5976   0.274E+02    0.219E+01
DAV:   8    -0.158903796405E+03    0.14888E+01   -0.10862E+01  5968   0.131E+02    0.941E+00
DAV:   9    -0.159350055844E+03   -0.44626E+00   -0.27675E+00  6128   0.458E+01    0.573E+00
DAV:  10    -0.159382341425E+03   -0.32286E-01   -0.93025E-01  6480   0.255E+01    0.272E+00
DAV:  11    -0.159523026147E+03   -0.14068E+00   -0.45988E-01  6568   0.228E+01    0.202E+00
DAV:  12    -0.159481840283E+03    0.41186E-01   -0.15436E-01  5880   0.240E+01    0.526E-01
DAV:  13    -0.159494907511E+03   -0.13067E-01   -0.52952E-02  6552   0.509E+00    0.682E-01
DAV:  14    -0.159490234257E+03    0.46733E-02   -0.26262E-02  5752   0.967E+00    0.132E-01
DAV:  15    -0.159491251050E+03   -0.10168E-02   -0.51099E-03  5904   0.404E-01    0.153E-01
DAV:  16    -0.159491024250E+03    0.22680E-03   -0.77997E-04  5848   0.178E+00    0.359E-02
DAV:  17    -0.159491067977E+03   -0.43727E-04   -0.23593E-04  5384   0.111E-01    0.147E-02
DAV:  18    -0.159491072044E+03   -0.40665E-05   -0.60222E-06  3560   0.131E-01
   1 F= -.15949107E+03 E0= -.15949107E+03  d E =-.419042E-51  mag=     4.0000

NiH8Br4N2, as DFT relaxed it:
C2; a 12.805, b 3.900, c 8.792, α 90.0, β 115.6, γ 90.0
Ni 2b 0.000 0.339 0.500
H 4c 0.271 0.185 0.824
H 4c 0.687 0.499 0.263
H 4c 0.628 0.461 0.050
H 4c 0.595 0.178 0.169
Br 4c 0.142 0.836 0.540
Br 4c 0.942 0.341 0.179
N 4c 0.341 0.331 0.837
Ni has 6 Br at 2.58–2.59 Å; H has 1 N at 1.02–1.03 Å.

The relaxation of NiH8Br4N2 on the coarser k-mesh, printed by the script:
step   energy/eV  volume/Å³  force/(eV/Å)  pressure/GPa  cycles
   1  -118.69123     198.18        0.2387         0.196      20
   2  -118.68222     194.23        0.2403          0.76      12
   3  -118.69503    197.892        0.0158        -0.117      13

VASP's OSZICAR for NiH8Br4N2, on the final 6×4×3 k-mesh:
       N       E                     dE             d eps       ncg     rms          rms(c)
DAV:   1     0.513377285945E+03    0.51338E+03   -0.34496E+04 13216   0.185E+03
DAV:   2    -0.647267216374E+02   -0.57810E+03   -0.53151E+03 13144   0.608E+02
DAV:   3    -0.137297678194E+03   -0.72571E+02   -0.71072E+02 13976   0.222E+02
DAV:   4    -0.141398115145E+03   -0.41004E+01   -0.40526E+01 13704   0.515E+01
DAV:   5    -0.141693161370E+03   -0.29505E+00   -0.29392E+00 12776   0.114E+01
DAV:   6    -0.141717902170E+03   -0.24741E-01   -0.24696E-01 13784   0.379E+00    0.287E+01
DAV:   7    -0.119952229599E+03    0.21766E+02   -0.81646E+01 12760   0.215E+02    0.199E+01
DAV:   8    -0.118478342690E+03    0.14739E+01   -0.77095E+00 13576   0.110E+02    0.817E+00
DAV:   9    -0.118625910506E+03   -0.14757E+00   -0.16153E+00 13752   0.351E+01    0.512E+00
DAV:  10    -0.118632639234E+03   -0.67287E-02   -0.76775E-01 13400   0.197E+01    0.257E+00
DAV:  11    -0.118714473891E+03   -0.81835E-01   -0.31595E-01 13856   0.242E+01    0.166E+00
DAV:  12    -0.118691971962E+03    0.22502E-01   -0.91718E-02 13392   0.183E+01    0.467E-01
DAV:  13    -0.118697312188E+03   -0.53402E-02   -0.31831E-02 13496   0.712E+00    0.498E-01
DAV:  14    -0.118695700521E+03    0.16117E-02   -0.13203E-02 12384   0.704E+00    0.753E-02
DAV:  15    -0.118696288897E+03   -0.58838E-03   -0.26466E-03 13864   0.157E+00    0.133E-01
DAV:  16    -0.118696176413E+03    0.11248E-03   -0.57321E-04 12392   0.156E+00    0.379E-02
DAV:  17    -0.118696201173E+03   -0.24761E-04   -0.12478E-04 13040   0.242E-01    0.136E-02
DAV:  18    -0.118696205789E+03   -0.46160E-05   -0.80563E-06  8588   0.602E-02    0.462E-03
DAV:  19    -0.118696206330E+03   -0.54008E-06   -0.22337E-06  6576   0.850E-02
   1 F= -.11869621E+03 E0= -.11869621E+03  d E =-.158793E-13  mag=     2.0000

Ni4N, as DFT relaxed it:
R3; a 4.454, b 4.454, c 25.355, α 90.0, β 90.0, γ 120.0
Ni 9b 0.998 0.340 0.289
Ni 9b 0.671 0.672 0.125
Ni 9b 0.327 0.329 0.040
Ni 9b 0.674 0.005 0.210
N 3a 0.333 0.667 0.170
N 3a 0.000 0.000 0.328
N 3a 0.667 0.333 0.082
Ni has 1 or 2 N at 1.82–1.88 Å.

The relaxation of Ni4N on the coarser k-mesh, printed by the script:
step   energy/eV  volume/Å³  force/(eV/Å)  pressure/GPa  cycles
   1  -175.01503    148.305         0.238        -4.646      15
   2   -175.0609    145.069        0.0309         0.178      18
   3  -175.06062    145.199         0.003         0.041      20

VASP's OSZICAR for Ni4N, on the final 9×9×4 k-mesh:
       N       E                     dE             d eps       ncg     rms          rms(c)
DAV:   1    -0.176162075202E+03   -0.17616E+03   -0.60325E+00 75184   0.862E+01    0.136E+01
DAV:   2    -0.200850755445E+03   -0.24689E+02   -0.86143E+01 51768   0.497E+02    0.483E+01
DAV:   3    -0.181732283595E+03    0.19118E+02   -0.45668E+01 56024   0.298E+02    0.329E+01
DAV:   4    -0.175536746321E+03    0.61955E+01   -0.11834E+01 58552   0.119E+02    0.105E+01
DAV:   5    -0.175476378404E+03    0.60368E-01   -0.18721E+00 65280   0.461E+01    0.765E+00
DAV:   6    -0.175266158582E+03    0.21022E+00   -0.45549E-01 69848   0.254E+01    0.539E+00
DAV:   7    -0.175098429889E+03    0.16773E+00   -0.21793E-01 78576   0.184E+01    0.239E+00
DAV:   8    -0.175074467138E+03    0.23963E-01   -0.17848E-01 75616   0.151E+01    0.590E-01
DAV:   9    -0.175075815660E+03   -0.13485E-02   -0.47578E-02 62760   0.748E+00    0.259E-01
DAV:  10    -0.175076279650E+03   -0.46399E-03   -0.14018E-02 56584   0.521E+00    0.395E-01
DAV:  11    -0.175075751047E+03    0.52860E-03   -0.57222E-03 75768   0.288E+00    0.538E-02
DAV:  12    -0.175075846884E+03   -0.95836E-04   -0.10620E-03 71640   0.744E-01    0.291E-02
DAV:  13    -0.175075901237E+03   -0.54353E-04   -0.18320E-04 65312   0.372E-01    0.130E-02
DAV:  14    -0.175075920710E+03   -0.19473E-04   -0.29977E-05 38640   0.132E-01    0.886E-03
DAV:  15    -0.175075938171E+03   -0.17461E-04   -0.51746E-06 23816   0.925E-02    0.564E-03
DAV:  16    -0.175075945519E+03   -0.73483E-05   -0.31878E-06 23592   0.639E-02    0.322E-03
DAV:  17    -0.175075946841E+03   -0.13214E-05   -0.35968E-06 23552   0.416E-02
   1 F= -.17507595E+03 E0= -.17505133E+03  d E =-.492270E-01

NiH18Br2N6, as DFT relaxed it:
P-1; a 7.037, b 7.193, c 12.268, α 100.9, β 90.0, γ 119.2
Ni 2i 0.751 0.504 0.750
H 2i 0.906 0.431 0.125
H 2i 0.474 0.569 0.875
H 2i 0.417 0.236 0.194
H 2i 0.488 0.741 0.107
H 2i 0.821 0.237 0.195
H 2i 0.445 0.890 0.212
H 2i 0.252 0.741 0.108
H 2i 0.940 0.219 0.080
H 2i 0.719 0.780 0.920
H 2i 0.408 0.437 0.624
H 2i 0.972 0.563 0.376
H 2i 0.919 0.244 0.694
H 2i 0.991 0.748 0.607
H 2i 0.324 0.244 0.694
H 2i 0.948 0.897 0.711
H 2i 0.755 0.749 0.607
H 2i 0.442 0.225 0.580
H 2i 0.217 0.774 0.420
Br 2i 0.108 0.215 0.881
Br 2i 0.605 0.209 0.381
N 2i 0.943 0.324 0.150
N 2i 0.618 0.676 0.850
N 2i 0.372 0.743 0.156
N 2i 0.445 0.330 0.649
N 2i 0.116 0.670 0.351
N 2i 0.874 0.750 0.655
Ni has 6 N at 2.12–2.13 Å; H has 1 N at 1.02 Å.

The relaxation of NiH18Br2N6 on the coarser k-mesh, printed by the script:
step   energy/eV  volume/Å³  force/(eV/Å)  pressure/GPa  cycles
   1  -334.13072    539.959        0.1387        -0.163      21
   2  -334.13776    529.232        0.1374          0.12      12
   3  -334.14786    528.963        0.0176        -0.166      10

VASP's OSZICAR for NiH18Br2N6, on the final 4×4×2 k-mesh:
       N       E                     dE             d eps       ncg     rms          rms(c)
DAV:   1     0.126252675920E+04    0.12625E+04   -0.83839E+04 21480   0.148E+03
DAV:   2    -0.231989401651E+03   -0.14945E+04   -0.13749E+04 20775   0.566E+02
DAV:   3    -0.404129502133E+03   -0.17214E+03   -0.16903E+03 21990   0.192E+02
DAV:   4    -0.411967964824E+03   -0.78385E+01   -0.77728E+01 21075   0.387E+01
DAV:   5    -0.412448533614E+03   -0.48057E+00   -0.47949E+00 18375   0.754E+00
DAV:   6    -0.412494011815E+03   -0.45478E-01   -0.45444E-01 21120   0.345E+00    0.596E+01
DAV:   7    -0.347795499618E+03    0.64699E+02   -0.20287E+02 20835   0.166E+02    0.540E+01
DAV:   8    -0.335635668294E+03    0.12160E+02   -0.32322E+01 20040   0.151E+02    0.182E+01
DAV:   9    -0.335162949008E+03    0.47272E+00   -0.78619E+00 22200   0.241E+01    0.120E+01
DAV:  10    -0.334249194854E+03    0.91375E+00   -0.48534E+00 22560   0.191E+01    0.668E+00
DAV:  11    -0.334147479418E+03    0.10172E+00   -0.53845E-01 20385   0.900E+00    0.262E+00
DAV:  12    -0.334128184101E+03    0.19295E-01   -0.84629E-02 21060   0.176E+00    0.119E+00
DAV:  13    -0.334167047863E+03   -0.38864E-01   -0.38847E-02 21225   0.496E+00    0.318E-01
DAV:  14    -0.334173775809E+03   -0.67279E-02   -0.99382E-03 19275   0.746E-01    0.180E-01
DAV:  15    -0.334175114926E+03   -0.13391E-02   -0.13897E-03 20370   0.333E-01    0.102E-01
DAV:  16    -0.334176270697E+03   -0.11558E-02   -0.82571E-04 18285   0.362E-01    0.612E-02
DAV:  17    -0.334176449900E+03   -0.17920E-03   -0.35850E-04 18180   0.206E-01    0.211E-02
DAV:  18    -0.334176453838E+03   -0.39380E-05   -0.47845E-05 16500   0.973E-02
   1 F= -.33417645E+03 E0= -.33417645E+03  d E =-.148051E-46  mag=     4.0001

H4BrN, as DFT relaxed it:
P-43m; a 3.987, b 3.987, c 3.987, α 90.0, β 90.0, γ 90.0
H 4e 0.150 0.150 0.850
Br 1b 0.500 0.500 0.500
N 1a 0.000 0.000 0.000
H has 1 N at 1.03 Å.

The relaxation of H4BrN on the coarser k-mesh, printed by the script:
step  energy/eV  volume/Å³  force/(eV/Å)  pressure/GPa  cycles
   1  -39.26822     64.012        0.1157         -0.03       7
   2  -39.26816     62.741        0.1235         0.478       8
   3  -39.26958     63.366        0.0025        -0.186       9

VASP's OSZICAR for H4BrN, on the final 6×6×6 k-mesh:
       N       E                     dE             d eps       ncg     rms          rms(c)
DAV:   1    -0.392709462670E+02   -0.39271E+02   -0.38808E-01  1344   0.373E+00    0.339E-01
DAV:   2    -0.392719780605E+02   -0.10318E-02   -0.85770E-03  1856   0.443E-01    0.218E-01
DAV:   3    -0.392723287138E+02   -0.35065E-03   -0.75610E-04  1408   0.124E-01    0.257E-02
DAV:   4    -0.392723562037E+02   -0.27490E-04   -0.32265E-05  1856   0.264E-02    0.879E-03
DAV:   5    -0.392723638184E+02   -0.76147E-05   -0.11005E-05  1424   0.116E-02    0.386E-03
DAV:   6    -0.392723649504E+02   -0.11320E-05   -0.11138E-06  1728   0.438E-03
   1 F= -.39272365E+02 E0= -.39272365E+02  d E =-.831604E-27

NiBr2, as DFT relaxed it:
R-3m; a 3.643, b 3.643, c 18.390, α 90.0, β 90.0, γ 120.0
Ni 3a 0.000 0.000 0.000
Br 6c 0.333 0.667 0.923
Ni has 6 Br at 2.54 Å.

The relaxation of NiBr2 on the coarser k-mesh, printed by the script:
step  energy/eV  volume/Å³  force/(eV/Å)  pressure/GPa  cycles
   1  -40.57943     76.058        0.0353        -0.814      19
   2  -40.58851      74.54        0.0404        -0.664      13
   3  -40.60193     70.961        0.0203        -0.201      12
   4  -40.60222     70.115        0.0045         0.113      13
   5  -40.60249     70.463        0.0008         0.048      11

VASP's OSZICAR for NiBr2, on the final 8×7×4 k-mesh:
       N       E                     dE             d eps       ncg     rms          rms(c)
DAV:   1     0.270614454967E+03    0.27061E+03   -0.17744E+04 23172   0.231E+03
DAV:   2    -0.268281389134E+02   -0.29744E+03   -0.27740E+03 22214   0.670E+02
DAV:   3    -0.507787850055E+02   -0.23951E+02   -0.23730E+02 22744   0.183E+02
DAV:   4    -0.515992468924E+02   -0.82046E+00   -0.81994E+00 19958   0.245E+01
DAV:   5    -0.516385259176E+02   -0.39279E-01   -0.39269E-01 18786   0.436E+00
DAV:   6    -0.516417626938E+02   -0.32368E-02   -0.32367E-02 21396   0.192E+00    0.188E+01
DAV:   7    -0.402787915071E+02    0.11363E+02   -0.26734E+01 20576   0.240E+02    0.647E+00
DAV:   8    -0.404811971291E+02   -0.20241E+00   -0.13536E+00 22640   0.511E+01    0.401E+00
DAV:   9    -0.405691792234E+02   -0.87982E-01   -0.45395E-01 19672   0.255E+01    0.202E+00
DAV:  10    -0.405901195288E+02   -0.20940E-01   -0.11418E-01 22992   0.152E+01    0.912E-01
DAV:  11    -0.406019655770E+02   -0.11846E-01   -0.19302E-02 21780   0.711E+00    0.494E-01
DAV:  12    -0.406026343821E+02   -0.66881E-03   -0.76159E-03 21864   0.600E+00    0.217E-01
DAV:  13    -0.406031096430E+02   -0.47526E-03   -0.41755E-03 21980   0.439E+00    0.716E-02
DAV:  14    -0.406030993060E+02    0.10337E-04   -0.32268E-04 22020   0.619E-01    0.325E-02
DAV:  15    -0.406030597919E+02    0.39514E-04   -0.61143E-05 21956   0.395E-01    0.103E-02
DAV:  16    -0.406030551863E+02    0.46057E-05   -0.11820E-05 20860   0.156E-01    0.712E-03
DAV:  17    -0.406030507625E+02    0.44238E-05   -0.85528E-07 14250   0.636E-02    0.397E-03
DAV:  18    -0.406030488803E+02    0.18822E-05   -0.51430E-07  9728   0.255E-02    0.153E-03
DAV:  19    -0.406030495240E+02   -0.64365E-06   -0.21682E-07  9012   0.157E-02
   1 F= -.40603050E+02 E0= -.40603050E+02  d E =-.359121E-80  mag=     2.0000

N, as DFT relaxed it:
P42/mnm; a 3.963, b 3.963, c 5.140, α 90.0, β 90.0, γ 90.0
N 4f 0.902 0.902 0.000
N–N contacts of 1.10 Å.

The relaxation of N on the coarser k-mesh, printed by the script:
step  energy/eV  volume/Å³  force/(eV/Å)  pressure/GPa  cycles
   1  -36.09055     89.163        0.7985          0.74       8
   2   -36.0929     87.388        0.8177         0.817       9
   3  -36.09998     82.655        0.3877         0.419       8
   4  -36.10111     82.069        0.0048        -0.115       8
   5  -36.10132     81.142        0.0217        -0.126       8
   6  -36.10168     80.093        0.0029        -0.033       7
   7  -36.10164     80.718        0.0047        -0.097       9

VASP's OSZICAR for N, on the final 8×8×7 k-mesh:
       N       E                     dE             d eps       ncg     rms          rms(c)
DAV:   1    -0.361053631747E+02   -0.36105E+02   -0.62533E-01  2880   0.129E+01    0.654E-01
DAV:   2    -0.361016075622E+02    0.37556E-02   -0.13183E-02  3856   0.107E+00    0.344E-01
DAV:   3    -0.361016013396E+02    0.62225E-05   -0.34395E-03  4232   0.624E-01    0.723E-02
DAV:   4    -0.361016442937E+02   -0.42954E-04   -0.12937E-04  4576   0.113E-01    0.242E-02
DAV:   5    -0.361016557578E+02   -0.11464E-04   -0.96922E-06  3792   0.270E-02    0.373E-03
DAV:   6    -0.361016569799E+02   -0.12221E-05   -0.75123E-07  3240   0.107E-02    0.120E-03
DAV:   7    -0.361016577016E+02   -0.72174E-06   -0.36364E-07  3216   0.700E-03
   1 F= -.36101658E+02 E0= -.36101658E+02  d E =-.258991E-11

The lowest states of the two searches for NiH4N2, in the potential:
group  atoms  Å³/atom  meV/atom
P21/c     14     7.14       0.0
P21/c     14     7.14       0.0
Pbca      28     7.24       1.5
Pbca      28     7.24       1.5
C2/c      14     7.92       1.6
C2/c      14     7.92       1.6
P21/c     14     7.27       4.0
P21/c     14     7.27       4.0
Cmc21     42     8.22       5.5
Cmc21     42     8.21       5.5
P21/c     28     8.14       6.8
P1        42     8.23       8.5

The lowest of them:
P21/c; a 4.476, b 4.265, c 5.285, α 90.0, β 97.7, γ 90.0
Ni 2d 0.500 0.500 0.000
H 4e 0.735 0.000 0.939
H 4e 0.108 0.727 0.211
N 4e 0.687 0.320 0.314
Ni has 4 N at 1.92–1.94 Å; H has 1 N at 1.02 Å.

The lowest states of the two searches for NiH4Br3N, in the potential:
group  atoms  Å³/atom  meV/atom
P63       18    15.68       0.0
P63       18    15.69       0.0
P1        36    15.66       0.0
P1        36    15.66       0.0
P1        36    15.64       0.0
P-1       18    15.61       0.0
P-1       18    15.59       0.1
P-1       18    15.62       0.1
P-1       18    15.62       0.1
P-1       36    15.62       0.1
P-1       54    15.63       0.1
P-1       18    15.63       0.1

The lowest of them:
P63; a 7.249, b 7.249, c 6.202, α 90.0, β 90.0, γ 120.0
Ni 2a 0.000 0.000 0.520
H 2b 0.667 0.333 0.565
H 6c 0.802 0.334 0.782
Br 6c 0.680 0.814 0.771
N 2b 0.667 0.333 0.730
Ni has 6 Br at 2.54–2.55 Å; H has 1 N at 1.02–1.03 Å.

The lowest states of the two searches for NiH8Br4N2, in the potential:
group  atoms  Å³/atom  meV/atom
C2        15    13.21       0.0
P-1       15    13.21       0.0
C2/c      30    14.25       0.3
P21/c     30    14.29       0.4
P1        30    14.27       0.8
P-1       30    14.31       1.6
P1        30    14.38       1.9
C2        15    14.34       1.9
C2        15    14.35       1.9
P1        30    14.34       1.9
P-1       15    14.30       2.1
P1        30    14.35       2.1

The lowest of them:
C2; a 12.854, b 3.901, c 8.761, α 90.0, β 115.5, γ 90.0
Ni 2b 0.000 0.340 0.500
H 4c 0.270 0.189 0.822
H 4c 0.685 0.500 0.263
H 4c 0.628 0.457 0.051
H 4c 0.596 0.176 0.171
Br 4c 0.141 0.838 0.539
Br 4c 0.942 0.341 0.180
N 4c 0.340 0.330 0.835
Ni has 6 Br at 2.57–2.59 Å; H has 1 N at 1.02–1.03 Å.

The lowest states of the two searches for NiH18Br2N6, in the potential:
group  atoms  Å³/atom  meV/atom
C2/m      54    10.00       0.0
C2/m      54     9.99       0.0
P1        54     9.95       0.2
P1        54     9.94       0.2
P1        54     9.96       0.3
P-1       27    10.02       0.5
R-3       27    10.02       0.5
P1        54     9.96       0.5
P-1       54     9.60       3.2
P-1       54     9.63       3.2
P-1       54     9.53       4.2
P1        54     9.49       5.1

The lowest of them:
P-1; a 7.065, b 7.244, c 12.375, α 101.0, β 90.0, γ 119.1
Ni 2i 0.751 0.504 0.750
H 2i 0.907 0.431 0.125
H 2i 0.475 0.569 0.876
H 2i 0.417 0.238 0.193
H 2i 0.488 0.742 0.109
H 2i 0.823 0.238 0.194
H 2i 0.445 0.889 0.213
H 2i 0.254 0.743 0.110
H 2i 0.941 0.221 0.081
H 2i 0.719 0.778 0.920
H 2i 0.410 0.437 0.624
H 2i 0.973 0.562 0.376
H 2i 0.919 0.245 0.693
H 2i 0.991 0.750 0.610
H 2i 0.325 0.246 0.694
H 2i 0.947 0.896 0.714
H 2i 0.757 0.751 0.610
H 2i 0.444 0.228 0.581
H 2i 0.216 0.771 0.420
Br 2i 0.108 0.216 0.881
Br 2i 0.605 0.209 0.380
N 2i 0.944 0.325 0.149
N 2i 0.618 0.675 0.851
N 2i 0.372 0.744 0.158
N 2i 0.447 0.332 0.649
N 2i 0.116 0.668 0.351
N 2i 0.875 0.752 0.658
Ni has 6 N at 2.13 Å; H has 1 N at 1.02 Å.

The lowest states of the two searches for NiH12Br2N4, in the potential:
group  atoms  Å³/atom  meV/atom
C2/m      19     9.81       0.0
P-1       19     9.80       0.0
C2/m      19    12.29       0.3
Pmma      38    12.24       0.4
Pmma      38    12.23       0.4
P-1       19    10.36       0.7
C2/m      19    10.36       0.7
P1        19    10.29       2.3
P1        19    10.29       2.3
C2/m      19    10.35       2.5
P1        57    12.67       2.7
P-4       19    12.67       2.8

The lowest of them:
C2/m; a 10.890, b 7.387, c 4.954, α 90.0, β 110.7, γ 90.0
Ni 2c 0.000 0.000 0.500
H 8j 0.140 0.150 0.247
H 8j 0.983 0.717 0.758
H 8j 0.142 0.740 0.539
Br 4i 0.812 0.500 0.071
N 8j 0.083 0.189 0.362
Ni has 4 N at 1.92 Å; H has 1 N at 1.02–1.03 Å.

The lowest states of the two searches for NiH5BrN2, in the potential:
group  atoms  Å³/atom  meV/atom
P-1       18    10.35       0.0
P-1       18    10.26       0.8
P1        36    10.98       1.3
P1        36    10.98       1.3
P-1       18    11.02       1.6
P-1       36    11.68       1.8
P-1       36    11.73       1.9
P1        36    11.27       3.4
P1        36    11.25       3.8
P1        36    11.35       4.3
P1        36    11.30       4.3
P1        18    11.72       5.3

The lowest of them:
P-1; a 4.725, b 6.509, c 6.873, α 66.0, β 86.7, γ 74.9
Ni 1a 0.000 0.000 0.000
Ni 1c 0.000 0.500 0.000
H 2i 0.243 0.486 0.321
H 2i 0.399 0.687 0.988
H 2i 0.250 0.222 0.344
H 2i 0.951 0.385 0.387
H 2i 0.211 0.819 0.762
Br 2i 0.658 0.154 0.704
N 2i 0.125 0.389 0.292
N 2i 0.190 0.747 0.922
Ni has 4 Br/N at 1.91–2.37 Å; H has 1 N at 1.02 Å.

The lowest states of the two searches for NiHN, in the potential:
group  atoms  Å³/atom  meV/atom
Pmma       6     8.46       0.0
Pmma       6     8.46       0.0
Cm        24     8.99      23.5
Pmm2       9     8.69      23.7
Pm        27     8.71      23.8
Pm        18     8.75      24.0
Pm        18     8.78      24.0
Pm        18     8.78      24.1
Pnma      24     9.45      24.4
P1        24     9.22      26.2
Pm        12     8.90      30.6
Cm        24     8.71      31.9

The lowest of them:
Pmma; a 4.901, b 2.676, c 3.870, α 90.0, β 90.0, γ 90.0
Ni 2d 0.500 0.500 0.500
H 2e 0.250 0.000 0.066
N 2e 0.250 0.000 0.331
Ni has 4 N at 1.93 Å; H has 1 N at 1.03 Å.

The lowest states of the two searches for Ni2BrN, in the potential:
group  atoms  Å³/atom  meV/atom
P1        32    17.50       0.0
P1        64    17.98       0.8
P1        64    17.99       2.4
P1        64    18.04       2.4
P1        64    17.94       3.2
P1        64    18.04       4.2
P-1       32    17.37      71.9
P1        32    17.33      73.1
P-1        8    18.02      75.3
C2/m       8    18.10      75.8
P1        24    18.06      76.1
P1        16    18.41      77.0

The lowest of them:
P1; a 3.580, b 5.883, c 26.742, α 85.0, β 86.7, γ 90.0
Ni 0.975 0.633 0.129
Ni 0.587 0.714 0.864
Ni 0.502 0.567 0.067
Ni 0.951 0.927 0.496
Ni 0.062 0.748 0.928
Ni 0.994 0.269 0.085
Ni 0.569 0.056 0.913
Ni 0.520 0.196 0.026
Ni 0.485 0.948 0.105
Ni 0.082 0.360 0.885
Ni 0.536 0.813 0.989
Ni 0.451 0.427 0.496
Ni 0.555 0.446 0.945
Ni 0.028 0.504 0.007
Ni 0.045 0.132 0.968
Ni 0.011 0.877 0.047
Br 0.973 0.612 0.441
Br 0.927 0.243 0.552
Br 0.451 0.506 0.184
Br 0.598 0.113 0.828
Br 0.476 0.112 0.441
Br 0.427 0.743 0.552
Br 0.961 0.027 0.163
Br 0.111 0.614 0.808
N 0.853 0.550 0.664
N 0.672 0.511 0.698
N 0.085 0.330 0.327
N 0.955 0.295 0.292
N 0.335 0.028 0.671
N 0.162 0.034 0.706
N 0.466 0.820 0.323
N 0.641 0.811 0.288
Ni has 1 to 6 Br at 2.28–5.06 Å; N–N contacts of 1.10 Å.

The lowest states of the two searches for Ni4N, in the potential:
group  atoms  Å³/atom  meV/atom
R3        15     9.89       0.0
R3        15     9.89       0.0
R-3       15     9.90       1.8
R-3       15     9.90       1.8
Cmce      10     9.93       1.9
Cmce      10     9.93       1.9
P-3       15     9.90       5.1
P21       20     9.93       5.3
R3        30     9.89       5.4
C2        15     9.89       6.8
P312      15     9.89       7.5
Pmna      10     9.89       9.2

The lowest of them:
R3; a 4.486, b 4.486, c 25.528, α 90.0, β 90.0, γ 120.0
Ni 9b 0.997 0.337 0.289
Ni 9b 0.671 0.671 0.125
Ni 9b 0.328 0.329 0.040
Ni 9b 0.672 0.003 0.210
N 3a 0.333 0.667 0.169
N 3a 0.000 0.000 0.329
N 3a 0.667 0.333 0.082
Ni has 1 or 2 N at 1.83–1.88 Å.
